# A search for the full decomposition for S634: Li2Cr2AsBr5

Its self-consistent runs, the preliminary ones and those for corrections included. Energies and band edges depend on the cutoff and k-points, and different programs and functionals share no zero
| Program | Functional | Cutoff (eV) | Cell | Å³/atom | k-points | Energy (eV) | Pressure (GPa) | Largest force (eV/Å) |
| --- | --- | --- | --- | --- | --- | --- | --- | --- |
| VASP | r2scan+rvv10 (spin) | 500 | Cr2As2 | 17.035 | 10 | −63.15296 |  | 0.0000 |
| VASP | r2scan+rvv10 (spin) | 600 | Cr2As2 | 16.825 | 21 | −63.16899 | −0.046 | 0.0000 |
| VASP | r2scan+rvv10 (spin) | 500 | Cr2As2 | 16.825 | 48 | −63.05713 |  | 0.0000 |
| VASP | r2scan+rvv10 (spin) | 500 | Cr2As2 | 16.825 | 48 | −63.13677 |  | 0.0000 |
| VASP | r2scan+rvv10 (spin) | 500 | Cr4As4 | 16.825 | 62 | −126.16282 |  | 0.4592 |
| VASP | r2scan+rvv10 (spin) | 500 | Cr2As2 | 16.825 | 56 | −63.13939 |  | 0.0000 |
| VASP | r2scan+rvv10 (spin) | 500 | Cr4As4 | 16.825 | 72 | −126.08857 |  | 0.0949 |
| VASP | r2scan+rvv10 (spin) | 500 | Cr4As4 | 16.825 | 72 | −126.21625 |  | 0.1331 |
| VASP | r2scan+rvv10 (spin) | 600 | Cr2As2 | 16.505 | 21 | −63.23764 | −0.029 | 0.0000 |
| VASP | r2scan+rvv10 (spin) | 600 | Cr2As2 | 16.508 | 21 | −63.23779 | 0.079 | 0.0000 |
| VASP | r2scan+rvv10 (spin) | 600 | Cr2As2 | 16.508 | 144 | −63.23850 | −0.001 | 0.0000 |
| VASP | r2scan+rvv10 (spin) | 600 | Cr2As2 | 16.825 | 135 | −63.17281 | 0.034 | 0.0000 |
| VASP | r2scan+rvv10 (spin) | 500 | Cr2As2 | 17.035 | 48 | −63.13419 |  | 0.0000 |
| VASP | r2scan+rvv10 (spin) | 500 | Cr2As2 | 17.035 | 48 | −63.01697 |  | 0.0000 |
| VASP | r2scan+rvv10 (spin) | 500 | Cr4As4 | 17.035 | 62 | −126.13546 |  | 0.4251 |
| VASP | r2scan+rvv10 (spin) | 500 | Cr2As2 | 17.035 | 56 | −63.13803 |  | 0.0000 |
| VASP | r2scan+rvv10 (spin) | 600 | Cr4As4 | 16.454 | 17 | −126.33885 | 0.027 | 0.0240 |
| VASP | r2scan+rvv10 (spin) | 600 | Cr4As4 | 16.454 | 77 | −126.33026 | 0.144 | 0.0300 |
| VASP | r2scan+rvv10 (spin) | 500 | Cr2As2 | 16.508 | 48 | −62.97388 |  | 0.0000 |
| VASP | r2scan+rvv10 (spin) | 500 | Cr2As2 | 16.508 | 48 | −63.20445 |  | 0.0000 |
| VASP | r2scan+rvv10 (spin) | 500 | Cr4As4 | 16.508 | 62 | −125.88849 |  | 0.7941 |
| VASP | r2scan+rvv10 (spin) | 500 | Cr2As2 | 16.508 | 56 | −62.97702 |  | 0.0000 |
| VASP | r2scan+rvv10 (spin) | 600 | Cr4As4 | 16.474 | 17 | −126.33800 | −0.006 | 0.0018 |
| VASP | r2scan+rvv10 (spin) | 600 | Cr4As4 | 16.462 | 17 | −126.33887 | 0.097 | 0.0014 |
| VASP | r2scan+rvv10 (spin) | 600 | Cr4As4 | 16.462 | 77 | −126.33048 | 0.087 | 0.0086 |
| VASP | r2scan+rvv10 (spin) | 500 | Cr2Br6 | 28.369 | 5 | −119.93638 |  | 0.0331 |
| VASP | r2scan+rvv10 (spin) | 600 | Cr2Br6 | 26.500 | 4 | −120.01671 | −0.011 | 0.0011 |
| VASP | r2scan+rvv10 | 500 | Cr2Br6 | 26.500 | 5 | −114.64645 |  | 0.4877 |
| VASP | r2scan+rvv10 (spin) | 500 | Cr2Br6 | 26.500 | 5 | −119.98252 |  | 0.0051 |
| VASP | r2scan+rvv10 (spin) | 500 | Cr2Br6 | 26.500 | 5 | −119.95064 |  | 0.0162 |
| VASP | r2scan+rvv10 (spin) | 500 | Cr4Br12 | 26.500 | 4 | −239.95927 |  | 0.0068 |
| VASP | r2scan+rvv10 (spin) | 500 | Cr2Br6 | 26.500 | 8 | −119.98246 |  | 0.0043 |
| VASP | r2scan+rvv10 (spin) | 500 | Cr4Br12 | 26.500 | 4 | −239.89884 |  | 0.0159 |
| VASP | r2scan+rvv10 (spin) | 600 | Cr2Br6 | 26.500 | 19 | −120.01570 | 0.071 | 0.0032 |
| VASP | r2scan+rvv10 (spin) | 500 | Li1Br1 | 20.878 | 10 | −20.60768 |  | 0.0000 |
| VASP | r2scan+rvv10 | 600 | Li1Br1 | 20.242 | 8 | −20.60864 | 0.021 | 0.0000 |
| VASP | r2scan+rvv10 | 600 | Li1Br1 | 20.242 | 29 | −20.61835 | −0.082 | 0.0000 |
| VASP | r2scan+rvv10 (spin) | 500 | Cr4As4 | 17.198 | 12 | −126.29397 |  | 0.0403 |
| VASP | r2scan+rvv10 (spin) | 600 | Cr4As4 | 16.804 | 16 | −126.35345 | −0.010 | 0.0046 |
| VASP | r2scan+rvv10 (spin) | 500 | Cr4As4 | 16.804 | 40 | −126.21651 |  | 0.1267 |
| VASP | r2scan+rvv10 (spin) | 500 | Cr4As4 | 16.804 | 40 | −126.27616 |  | 0.0069 |
| VASP | r2scan+rvv10 (spin) | 500 | Cr4As4 | 16.804 | 40 | −126.10564 |  | 0.0912 |
| VASP | r2scan+rvv10 (spin) | 500 | Cr4As4 | 16.804 | 40 | −126.10186 |  | 0.0050 |
| VASP | r2scan+rvv10 (spin) | 500 | Cr8As8 | 16.804 | 53 | −252.35322 |  | 0.4127 |
| VASP | r2scan+rvv10 (spin) | 500 | Cr4As4 | 16.804 | 48 | −126.27965 |  | 0.0109 |
| VASP | r2scan+rvv10 (spin) | 500 | Cr8As8 | 16.804 | 36 | −252.20246 |  | 0.1011 |
| VASP | r2scan+rvv10 (spin) | 500 | Cr4As4 | 16.804 | 46 | −126.28411 |  | 0.0016 |
| VASP | r2scan+rvv10 (spin) | 500 | Cr8As8 | 16.804 | 30 | −252.12282 |  | 0.3834 |
| VASP | r2scan+rvv10 (spin) | 500 | Cr4As4 | 16.804 | 48 | −126.27938 |  | 0.0082 |
| VASP | r2scan+rvv10 (spin) | 600 | Cr4As4 | 16.508 | 16 | −126.46461 | 0.080 | 0.0061 |
| VASP | r2scan+rvv10 (spin) | 600 | Cr4As4 | 16.554 | 18 | −126.47375 | −0.088 | 0.0086 |
| VASP | r2scan+rvv10 (spin) | 600 | Cr4As4 | 16.554 | 75 | −126.47436 | −0.288 | 0.0062 |
| VASP | r2scan+rvv10 (spin) | 600 | Cr4As4 | 16.804 | 72 | −126.34653 | 0.158 | 0.0036 |
| VASP | r2scan+rvv10 (spin) | 500 | Cr4As4 | 17.198 | 40 | −126.23520 |  | 0.0303 |
| VASP | r2scan+rvv10 (spin) | 500 | Cr4As4 | 17.198 | 40 | −126.02494 |  | 0.0778 |
| VASP | r2scan+rvv10 (spin) | 500 | Cr4As4 | 17.198 | 40 | −126.17610 |  | 0.0930 |
| VASP | r2scan+rvv10 (spin) | 600 | Cr4As4 | 16.414 | 16 | −126.36584 | 0.047 | 0.0118 |
| VASP | r2scan+rvv10 (spin) | 600 | Cr4As4 | 16.414 | 72 | −126.36184 | 0.259 | 0.0135 |
| VASP | r2scan+rvv10 (spin) | 500 | Cr4As4 | 16.554 | 40 | −125.93014 |  | 0.0119 |
| VASP | r2scan+rvv10 (spin) | 500 | Cr4As4 | 16.554 | 40 | −126.09477 |  | 0.0491 |
| VASP | r2scan+rvv10 (spin) | 500 | Cr4As4 | 16.554 | 40 | −125.55399 |  | 0.1756 |
| VASP | r2scan+rvv10 (spin) | 500 | Cr4As4 | 16.554 | 40 | −126.39313 |  | 0.0056 |
| VASP | r2scan+rvv10 (spin) | 500 | Cr8As8 | 16.554 | 33 | −252.17368 |  | 0.1579 |
| VASP | r2scan+rvv10 (spin) | 500 | Cr4As4 | 16.554 | 46 | −125.92228 |  | 0.0159 |
| VASP | r2scan+rvv10 (spin) | 500 | Cr8As8 | 16.554 | 30 | −252.10234 |  | 0.6568 |
| VASP | r2scan+rvv10 (spin) | 500 | Cr4As4 | 16.554 | 48 | −125.92311 |  | 0.0028 |
| VASP | r2scan+rvv10 (spin) | 500 | Cr2Br6 | 31.342 | 5 | −119.78610 |  | 0.0491 |
| VASP | r2scan+rvv10 (spin) | 600 | Cr2Br6 | 26.516 | 4 | −120.01692 | −0.065 | 0.0121 |
| VASP | r2scan+rvv10 (spin) | 600 | Cr2Br6 | 26.515 | 4 | −120.01677 | 0.003 | 0.0026 |
| VASP | r2scan+rvv10 | 500 | Cr2Br6 | 26.515 | 5 | −114.64649 |  | 0.4923 |
| VASP | r2scan+rvv10 (spin) | 500 | Cr2Br6 | 26.515 | 5 | −119.98249 |  | 0.0044 |
| VASP | r2scan+rvv10 (spin) | 500 | Cr2Br6 | 26.515 | 5 | −119.95058 |  | 0.0202 |
| VASP | r2scan+rvv10 (spin) | 500 | Cr4Br12 | 26.515 | 4 | −239.95920 |  | 0.0054 |
| VASP | r2scan+rvv10 (spin) | 500 | Cr2Br6 | 26.515 | 8 | −119.98245 |  | 0.0040 |
| VASP | r2scan+rvv10 (spin) | 500 | Cr4Br12 | 26.515 | 4 | −239.89869 |  | 0.0189 |
| VASP | r2scan+rvv10 (spin) | 600 | Cr2Br6 | 26.515 | 19 | −120.01572 | 0.069 | 0.0012 |
| VASP | r2scan+rvv10 (spin) | 500 | Cr2Br6 | 31.342 | 14 | −119.78608 |  | 0.0490 |
| VASP | r2scan+rvv10 (spin) | 500 | Cr2Br6 | 31.342 | 14 | −119.75584 |  | 0.0468 |
| VASP | r2scan+rvv10 (spin) | 500 | Cr4Br12 | 31.342 | 8 | −239.57105 |  | 0.0500 |
| VASP | r2scan+rvv10 (spin) | 500 | Li5Cr1Br8 | 22.853 | 7 | −163.01836 |  | 0.0618 |
| VASP | r2scan+rvv10 (spin) | 600 | Li5Cr1Br8 | 22.513 | 5 | −163.02250 | 0.004 | 0.0132 |
| VASP | r2scan+rvv10 | 500 | Li5Cr1Br8 | 22.513 | 7 | −159.95275 |  | 0.2391 |
| VASP | r2scan+rvv10 (spin) | 500 | Li5Cr1Br8 | 22.513 | 7 | −163.02777 |  | 0.0129 |
| VASP | r2scan+rvv10 (spin) | 500 | Li10Cr2Br16 | 22.513 | 6 | −326.05389 |  | 0.0160 |
| VASP | r2scan+rvv10 (spin) | 500 | Li5Cr1Br8 | 22.513 | 10 | −163.02718 |  | 0.0129 |
| VASP | r2scan+rvv10 (spin) | 600 | Li5Cr1Br8 | 22.513 | 18 | −163.06741 | −0.060 | 0.0140 |
| VASP | r2scan+rvv10 (spin) | 500 | Cr1Br2 | 29.424 | 21 | −45.52516 |  | 0.0298 |
| VASP | r2scan+rvv10 (spin) | 600 | Cr1Br2 | 26.822 | 18 | −45.57329 | −0.030 | 0.0029 |
| VASP | r2scan+rvv10 (spin) | 600 | Cr1Br2 | 26.770 | 21 | −45.57320 | 0.013 | 0.0027 |
| VASP | r2scan+rvv10 (spin) | 600 | Cr1Br2 | 26.770 | 78 | −45.57445 | 0.063 | 0.0022 |
| VASP | r2scan+rvv10 (spin) | 500 | Cr2Br4 | 26.770 | 20 | −91.14664 |  | 0.0242 |
| VASP | r2scan+rvv10 (spin) | 500 | Cr1Br2 | 26.770 | 39 | −45.55918 |  | 0.0026 |
| VASP | r2scan+rvv10 (spin) | 500 | Cr1Br2 | 26.770 | 34 | −45.55925 |  | 0.0024 |
| VASP | r2scan+rvv10 (spin) | 500 | Cr2Br4 | 26.770 | 38 | −91.14845 |  | 0.0189 |
| VASP | r2scan+rvv10 (spin) | 500 | Cr1Br2 | 26.770 | 43 | −45.55953 |  | 0.0027 |
| VASP | r2scan+rvv10 (spin) | 500 | Cr2Br4 | 26.770 | 20 | −91.11851 |  | 0.0047 |
| VASP | r2scan+rvv10 (spin) | 500 | Cr1Br2 | 26.770 | 39 | −45.55948 |  | 0.0026 |
| VASP | r2scan+rvv10 (spin) | 500 | Cr2Br4 | 26.770 | 20 | −91.14631 |  | 0.0265 |
| VASP | r2scan+rvv10 (spin) | 500 | Cr4Br8 | 26.770 | 16 | −182.29483 |  | 0.0306 |
| VASP | r2scan+rvv10 (spin) | 500 | Cr1Br2 | 26.770 | 42 | −45.55946 |  | 0.0024 |
| VASP | r2scan+rvv10 (spin) | 500 | Cr2Br4 | 26.770 | 28 | −91.14825 |  | 0.0218 |
| VASP | r2scan+rvv10 (spin) | 600 | Cr2Br4 | 26.770 | 68 | −91.17946 | −0.198 | 0.0199 |
| VASP | r2scan+rvv10 (spin) | 500 | Cr2Br4 | 30.159 | 12 | −91.03198 |  | 0.0255 |
| VASP | r2scan+rvv10 (spin) | 600 | Cr2Br4 | 26.722 | 9 | −91.15159 | 0.030 | 0.0043 |
| VASP | r2scan+rvv10 (spin) | 600 | Cr2Br4 | 26.668 | 12 | −91.15257 | 0.016 | 0.0017 |
| VASP | r2scan+rvv10 (spin) | 600 | Cr2Br4 | 26.668 | 48 | −91.15389 | 0.076 | 0.0043 |
| VASP | r2scan+rvv10 (spin) | 500 | Cr2Br4 | 26.668 | 18 | −91.11888 |  | 0.0140 |
| VASP | r2scan+rvv10 (spin) | 500 | Cr2Br4 | 26.668 | 18 | −91.12322 |  | 0.0086 |
| VASP | r2scan+rvv10 (spin) | 500 | Cr4Br8 | 26.668 | 19 | −182.30319 |  | 0.0173 |
| VASP | r2scan+rvv10 (spin) | 500 | Cr2Br4 | 26.668 | 25 | −91.12360 |  | 0.0088 |
| VASP | r2scan+rvv10 (spin) | 500 | Cr4Br8 | 26.668 | 12 | −182.29885 |  | 0.0306 |
| VASP | r2scan+rvv10 (spin) | 500 | Cr4Br8 | 26.668 | 12 | −182.29919 |  | 0.0318 |
| VASP | r2scan+rvv10 (spin) | 600 | Cr4Br8 | 26.668 | 28 | −182.36394 | −0.171 | 0.0167 |
| VASP | r2scan+rvv10 (spin) | 500 | Cr2Br4 | 30.159 | 28 | −91.03386 |  | 0.0247 |
| VASP | r2scan+rvv10 (spin) | 500 | Cr2Br4 | 30.159 | 28 | −91.03297 |  | 0.0238 |
| VASP | r2scan+rvv10 (spin) | 500 | Cr4Br8 | 30.159 | 21 | −182.11074 |  | 0.0412 |
| VASP | r2scan+rvv10 (spin) | 500 | Li2Cr1Br4 | 22.639 | 8 | −86.61202 |  | 0.0933 |
| VASP | r2scan+rvv10 (spin) | 600 | Li2Cr1Br4 | 22.461 | 12 | −86.66454 | 0.013 | 0.0101 |
| VASP | r2scan+rvv10 (spin) | 500 | Li4Cr2Br8 | 22.461 | 20 | −172.99196 |  | 0.0691 |
| VASP | r2scan+rvv10 (spin) | 500 | Li2Cr1Br4 | 22.461 | 21 | −86.64362 |  | 0.0043 |
| VASP | r2scan+rvv10 (spin) | 500 | Li2Cr1Br4 | 22.461 | 18 | −86.63961 |  | 0.0103 |
| VASP | r2scan+rvv10 (spin) | 500 | Li4Cr2Br8 | 22.461 | 15 | −173.28736 |  | 0.0028 |
| VASP | r2scan+rvv10 (spin) | 600 | Li2Cr1Br4 | 22.461 | 38 | −86.66680 | 0.025 | 0.0162 |
